# The sliding calculation for F2-1: Y2Si3Se3F30

Its self-consistent runs
| Program | Functional | Cutoff (eV) | Cell | Å³/atom | k-points | Energy (eV) | Pressure (GPa) | Largest force (eV/Å) |
| --- | --- | --- | --- | --- | --- | --- | --- | --- |
| VASP | r2scan+rvv10 | 600 | Y2Si3Se3F30 | 14.144 | 19 | −307.30018 | −0.039 | 0.0493 |
| VASP | r2scan+rvv10 | 600 | Y2Si3Se3F30 | 14.909 | 19 | −305.73586 | 1.063 | 5.5892 |
| VASP | r2scan+rvv10 | 600 | Y2Si3Se3F30 | 14.326 | 19 | −307.28823 | −0.104 | 0.0646 |
| VASP | r2scan+rvv10 | 600 | Y2Si3Se3F30 | 15.636 | 19 | −306.94665 | 0.035 | 0.5587 |
| VASP | r2scan+rvv10 | 600 | Y2Si3Se3F30 | 15.799 | 19 | −306.97627 | 0.002 | 0.4858 |
| VASP | r2scan+rvv10 | 600 | Y2Si3Se3F30 | 15.935 | 19 | −306.98248 | −0.026 | 0.4984 |
| VASP | r2scan+rvv10 | 600 | Y2Si3Se3F30 | 15.006 | 19 | −306.55400 | 0.514 | 1.8661 |
| VASP | r2scan+rvv10 | 600 | Y2Si3Se3F30 | 15.680 | 19 | −306.99629 | 0.005 | 0.4131 |
| VASP | r2scan+rvv10 | 600 | Y2Si3Se3F30 | 15.834 | 19 | −307.00457 | −0.025 | 0.4247 |
| VASP | r2scan+rvv10 | 600 | Y2Si3Se3F30 | 14.326 | 19 | −306.96245 | 0.244 | 1.0986 |
| VASP | r2scan+rvv10 | 600 | Y2Si3Se3F30 | 14.836 | 19 | −307.13848 | −0.064 | 0.3468 |
| VASP | r2scan+rvv10 | 600 | Y2Si3Se3F30 | 14.666 | 19 | −306.12654 | 0.846 | 4.3070 |
| VASP | r2scan+rvv10 | 600 | Y2Si3Se3F30 | 15.394 | 19 | −306.97699 | 0.025 | 0.5212 |
| VASP | r2scan+rvv10 | 600 | Y2Si3Se3F30 | 15.617 | 19 | −307.00498 | −0.023 | 0.4032 |
| VASP | r2scan+rvv10 | 600 | Y2Si3Se3F30 | 15.775 | 19 | −307.00670 | −0.039 | 0.4180 |
| VASP | r2scan+rvv10 | 600 | Y2Si3Se3F30 | 14.751 | 19 | −306.67262 | 0.430 | 1.5180 |
| VASP | r2scan+rvv10 | 600 | Y2Si3Se3F30 | 15.342 | 19 | −307.01176 | 0.018 | 0.3647 |
| VASP | r2scan+rvv10 | 600 | Y2Si3Se3F30 | 15.568 | 19 | −307.02549 | −0.028 | 0.3898 |
| VASP | r2scan+rvv10 | 600 | Y2Si3Se3F30 | 14.436 | 19 | −306.84759 | 0.313 | 1.2146 |
| VASP | r2scan+rvv10 | 600 | Y2Si3Se3F30 | 14.958 | 19 | −307.07920 | −0.015 | 0.4440 |
| VASP | r2scan+rvv10 | 600 | Y2Si3Se3F30 | 15.088 | 19 | −307.08358 | −0.043 | 0.4456 |
| VASP | r2scan+rvv10 | 600 | Y2Si3Se3F30 | 14.241 | 19 | −306.99079 | 0.217 | 1.0024 |
| VASP | r2scan+rvv10 | 600 | Y2Si3Se3F30 | 14.701 | 19 | −307.14070 | −0.052 | 0.3172 |
| VASP | r2scan+rvv10 | 600 | Y2Si3Se3F30 | 14.787 | 19 | −306.72271 | 0.395 | 1.3999 |
| VASP | r2scan+rvv10 | 600 | Y2Si3Se3F30 | 15.338 | 19 | −307.01233 | 0.022 | 0.5138 |
| VASP | r2scan+rvv10 | 600 | Y2Si3Se3F30 | 15.590 | 19 | −307.02848 | −0.024 | 0.5091 |
| VASP | r2scan+rvv10 | 600 | Y2Si3Se3F30 | 14.229 | 19 | −307.21655 | 0.045 | 0.2918 |
| VASP | r2scan+rvv10 | 600 | Y2Si3Se3F30 | 14.416 | 19 | −307.23265 | −0.040 | 0.2742 |
| VASP | r2scan+rvv10 | 600 | Y2Si3Se3F30 | 14.884 | 19 | −306.68128 | 0.416 | 1.2927 |
| VASP | r2scan+rvv10 | 600 | Y2Si3Se3F30 | 15.469 | 19 | −307.00630 | 0.017 | 0.3359 |
| VASP | r2scan+rvv10 | 600 | Y2Si3Se3F30 | 15.681 | 19 | −307.01756 | −0.024 | 0.3630 |
| VASP | r2scan+rvv10 | 600 | Y2Si3Se3F30 | 14.642 | 19 | −306.50080 | 0.554 | 2.1666 |
| VASP | r2scan+rvv10 | 600 | Y2Si3Se3F30 | 15.355 | 19 | −307.01582 | −0.009 | 0.3769 |
| VASP | r2scan+rvv10 | 600 | Y2Si3Se3F30 | 15.508 | 19 | −307.02508 | −0.035 | 0.3904 |
| VASP | r2scan+rvv10 | 600 | Y2Si3Se3F30 | 14.508 | 19 | −306.69565 | 0.397 | 2.1396 |
| VASP | r2scan+rvv10 | 600 | Y2Si3Se3F30 | 15.084 | 19 | −307.03046 | 0.003 | 0.5241 |
| VASP | r2scan+rvv10 | 600 | Y2Si3Se3F30 | 15.336 | 19 | −307.04532 | −0.045 | 0.4163 |
| VASP | r2scan+rvv10 | 600 | Y2Si3Se3F30 | 14.460 | 19 | −306.76305 | 0.399 | 1.8198 |
| VASP | r2scan+rvv10 | 600 | Y2Si3Se3F30 | 15.083 | 19 | −307.08133 | −0.038 | 0.4700 |
| VASP | r2scan+rvv10 | 600 | Y2Si3Se3F30 | 14.290 | 19 | −307.03595 | 0.210 | 0.8489 |
| VASP | r2scan+rvv10 | 600 | Y2Si3Se3F30 | 14.613 | 19 | −307.11791 | 0.030 | 0.5079 |
| VASP | r2scan+rvv10 | 600 | Y2Si3Se3F30 | 14.790 | 19 | −307.12704 | −0.034 | 0.3936 |
| VASP | r2scan+rvv10 | 600 | Y2Si3Se3F30 | 15.163 | 19 | −306.23313 | 0.749 | 2.0894 |
| VASP | r2scan+rvv10 | 600 | Y2Si3Se3F30 | 15.891 | 19 | −306.96781 | 0.013 | 0.4572 |
| VASP | r2scan+rvv10 | 600 | Y2Si3Se3F30 | 16.026 | 19 | −306.97890 | −0.017 | 0.4654 |
| VASP | r2scan+rvv10 | 600 | Y2Si3Se3F30 | 16.143 | 19 | −306.98155 | −0.022 | 0.4636 |
| VASP | r2scan+rvv10 | 600 | Y2Si3Se3F30 | 14.642 | 19 | −306.45569 | 0.682 | 2.7380 |
| VASP | r2scan+rvv10 | 600 | Y2Si3Se3F30 | 15.368 | 19 | −307.01350 | 0.007 | 0.4671 |
| VASP | r2scan+rvv10 | 600 | Y2Si3Se3F30 | 15.541 | 19 | −307.02395 | −0.025 | 0.4718 |
| VASP | r2scan+rvv10 | 600 | Y2Si3Se3F30 | 14.181 | 19 | −307.17983 | 0.060 | 0.2806 |
| VASP | r2scan+rvv10 | 600 | Y2Si3Se3F30 | 14.423 | 19 | −307.21197 | −0.056 | 0.1536 |
| VASP | r2scan+rvv10 | 600 | Y2Si3Se3F30 | 15.018 | 19 | −305.97199 | 0.880 | 4.6218 |
| VASP | r2scan+rvv10 | 600 | Y2Si3Se3F30 | 15.745 | 19 | −306.96019 | 0.017 | 0.4483 |
| VASP | r2scan+rvv10 | 600 | Y2Si3Se3F30 | 15.896 | 19 | −306.98023 | −0.017 | 0.4200 |
| VASP | r2scan+rvv10 | 600 | Y2Si3Se3F30 | 16.056 | 19 | −306.98556 | −0.036 | 0.4322 |
| VASP | r2scan+rvv10 | 600 | Y2Si3Se3F30 | 14.387 | 19 | −307.04989 | 0.144 | 0.7875 |
| VASP | r2scan+rvv10 | 600 | Y2Si3Se3F30 | 14.683 | 19 | −307.11874 | −0.009 | 0.3942 |
| VASP | r2scan+rvv10 | 600 | Y2Si3Se3F30 | 14.819 | 19 | −307.12242 | −0.044 | 0.2788 |
| VASP | r2scan+rvv10 | 600 | Y2Si3Se3F30 | 14.266 | 19 | −307.15203 | 0.075 | 0.5498 |
| VASP | r2scan+rvv10 | 600 | Y2Si3Se3F30 | 14.508 | 19 | −307.18909 | −0.044 | 0.2628 |
| VASP | r2scan+rvv10 | 600 | Y2Si3Se3F30 | 14.266 | 19 | −306.98027 | 0.206 | 1.2116 |
| VASP | r2scan+rvv10 | 600 | Y2Si3Se3F30 | 14.752 | 19 | −307.14251 | −0.068 | 0.3351 |
| VASP | r2scan+rvv10 | 600 | Y2Si3Se3F30 | 14.484 | 19 | −306.88573 | 0.268 | 1.3332 |
| VASP | r2scan+rvv10 | 600 | Y2Si3Se3F30 | 14.896 | 19 | −307.04561 | 0.032 | 0.5575 |
| VASP | r2scan+rvv10 | 600 | Y2Si3Se3F30 | 15.257 | 19 | −307.06272 | −0.047 | 0.4486 |
| VASP | r2scan+rvv10 | 600 | Y2Si3Se3F30 | 14.666 | 19 | −306.32770 | 0.696 | 3.0436 |
| VASP | r2scan+rvv10 | 600 | Y2Si3Se3F30 | 15.394 | 19 | −306.99856 | 0.005 | 0.5110 |
| VASP | r2scan+rvv10 | 600 | Y2Si3Se3F30 | 15.574 | 19 | −307.01358 | −0.029 | 0.5116 |
| VASP | r2scan+rvv10 | 600 | Y2Si3Se3F30 | 14.436 | 19 | −306.95540 | 0.217 | 1.0259 |
| VASP | r2scan+rvv10 | 600 | Y2Si3Se3F30 | 14.799 | 19 | −307.07118 | 0.021 | 0.4517 |
| VASP | r2scan+rvv10 | 600 | Y2Si3Se3F30 | 15.084 | 19 | −307.08286 | −0.044 | 0.2542 |
| VASP | r2scan+rvv10 | 600 | Y2Si3Se3F30 | 14.351 | 19 | −306.93653 | 0.260 | 1.0085 |
| VASP | r2scan+rvv10 | 600 | Y2Si3Se3F30 | 14.859 | 19 | −307.12663 | −0.052 | 0.3265 |
| VASP | r2scan+rvv10 | 600 | Y2Si3Se3F30 | 14.642 | 19 | −306.11599 | 0.900 | 4.4539 |
| VASP | r2scan+rvv10 | 600 | Y2Si3Se3F30 | 15.369 | 19 | −306.98545 | 0.024 | 0.5983 |
| VASP | r2scan+rvv10 | 600 | Y2Si3Se3F30 | 15.562 | 19 | −307.01002 | −0.019 | 0.4571 |
| VASP | r2scan+rvv10 | 600 | Y2Si3Se3F30 | 15.709 | 19 | −307.01044 | −0.039 | 0.4667 |
| VASP | r2scan+rvv10 | 600 | Y2Si3Se3F30 | 14.508 | 19 | −307.01440 | 0.178 | 0.7681 |
| VASP | r2scan+rvv10 | 600 | Y2Si3Se3F30 | 14.815 | 19 | −307.08917 | 0.023 | 0.3934 |
| VASP | r2scan+rvv10 | 600 | Y2Si3Se3F30 | 15.025 | 19 | −307.09586 | −0.031 | 0.3487 |
| VASP | r2scan+rvv10 | 600 | Y2Si3Se3F30 | 14.385 | 19 | −307.16309 | 0.026 | 0.3768 |
| VASP | r2scan+rvv10 | 600 | Y2Si3Se3F30 | 14.567 | 19 | −307.18096 | −0.054 | 0.3462 |
| VASP | r2scan+rvv10 | 600 | Y2Si3Se3F30 | 16.336 | 19 | −306.98256 | −0.043 | 0.4258 |
| VASP | r2scan+rvv10 | 600 | Y2Si3Se3F30 | 16.265 | 19 | −306.98737 | −0.044 | 0.4216 |
| VASP | r2scan+rvv10 | 600 | Y2Si3Se3F30 | 15.712 | 19 | −306.99801 | −0.003 | 0.3836 |
| VASP | r2scan+rvv10 | 600 | Y2Si3Se3F30 | 15.955 | 19 | −307.00318 | −0.039 | 0.4065 |
| VASP | r2scan+rvv10 | 600 | Y2Si3Se3F30 | 14.594 | 19 | −307.10415 | 0.039 | 0.4366 |
| VASP | r2scan+rvv10 | 600 | Y2Si3Se3F30 | 14.824 | 19 | −307.13444 | −0.056 | 0.3345 |
| VASP | r2scan+rvv10 | 600 | Y2Si3Se3F30 | 15.225 | 19 | −307.01601 | 0.029 | 0.4619 |
| VASP | r2scan+rvv10 | 600 | Y2Si3Se3F30 | 15.373 | 19 | −307.02976 | −0.013 | 0.4663 |
| VASP | r2scan+rvv10 | 600 | Y2Si3Se3F30 | 15.499 | 19 | −307.03348 | −0.031 | 0.4702 |
| VASP | r2scan+rvv10 | 600 | Y2Si3Se3F30 | 16.546 | 19 | −306.96541 | −0.041 | 0.4707 |
| VASP | r2scan+rvv10 | 600 | Y2Si3Se3F30 | 16.489 | 19 | −306.96696 | −0.035 | 0.4760 |
| VASP | r2scan+rvv10 | 600 | Y2Si3Se3F30 | 16.187 | 19 | −306.98031 | −0.032 | 0.4636 |
| VASP | r2scan+rvv10 | 600 | Y2Si3Se3F30 | 16.660 | 19 | −306.95917 | −0.044 | 0.4691 |
| VASP | r2scan+rvv10 | 600 | Y2Si3Se3F30 | 16.609 | 19 | −306.96217 | −0.040 | 0.4602 |
| VASP | r2scan+rvv10 | 600 | Y2Si3Se3F30 | 15.908 | 19 | −306.95797 | 0.022 | 0.4191 |
| VASP | r2scan+rvv10 | 600 | Y2Si3Se3F30 | 16.314 | 19 | −306.97521 | −0.029 | 0.4526 |
